# Inelastic neutron scattering: K2Na2Ca10Ag3HgCl28, polymorph S56

The nominal charges in K2Na2Ca10Ag3HgCl28 are K +1, Na +1, Ca +2, Ag +1, Hg +1 and Cl -1.

Inelastic neutron scattering of polymorph S56: peaks of a powder's coherent one-phonon spectrum at 20 K, from the learned potential's phonons, averaged over Q from 2 to 10 1/Å
A peak is a bin, 0.52 meV wide, that stands over three combined standard errors above the dip between it and any higher one. The search starts after the first bin that lies wholly above 0.1 THz, and at most the ten highest are listed.
| Energy (meV) | THz | S (fm² per meV and atom) | Standard error of S over ten batches of directions |
| --- | --- | --- | --- |
| 2.9 | 0.70 | 0.5311 | ±0.0076 |
| 6.0 | 1.46 | 0.7189 | ±0.0135 |
| 8.1 | 1.96 | 0.6207 | ±0.0094 |
| 10.2 | 2.47 | 0.4571 | ±0.0074 |
| 11.8 | 2.85 | 0.4136 | ±0.0053 |
| 20.7 | 5.01 | 0.2807 | ±0.0034 |
| 25.9 | 6.27 | 0.1457 | ±0.0017 |
| 29.1 | 7.03 | 0.1385 | ±0.0024 |
| 30.7 | 7.41 | 0.1184 | ±0.0020 |
| 31.7 | 7.67 | 0.0943 | ±0.0017 |

Limits and warnings
The bars cover the sampling alone. Incoherent scattering, absorption, scattering by several phonons and the modes' widths are left out, as is which Q and E an instrument can reach.
In S56 43% of the rms force at 300 K isn't harmonic, so its values at that temperature and above are rough.
For Ag in S56 41% of the rms force isn't harmonic at 100 K, so that element's motion is rough from there.
No separate long-range electric term is added to the phonons, so the splitting of longitudinal from transverse optical modes is missing at Γ and rough near it.
Neutrons are strongly absorbed by natural Hg, and that absorption is left out.
The potential has no spins, and magnetic scattering is left out.

Wall time and hardware
The phonons, the pair distributions and the neutron spectra together, in the learned potential, for S56 (46 atoms in the cell): 48 s on one H100 and 20 CPU cores, both shared with up to five other calculations.


Relaxed in the learned potential, S56 has the same structure as S68, with no atom over 0.01 Å from its counterpart. So these
  values are that one structure's, and can't tell those polymorphs apart.